# A search for the voltage window for F1-1: KRbTlP3O9

Its self-consistent runs, the preliminary ones and those for corrections included. Energies and band edges depend on the cutoff and k-points, and different programs and functionals share no zero
| Program | Functional | Cutoff (eV) | Cell | Å³/atom | k-points | Energy (eV) | Pressure (GPa) | Largest force (eV/Å) |
| --- | --- | --- | --- | --- | --- | --- | --- | --- |
| VASP | r2scan+rvv10 (spin) | 500 | K4P4O12 | 15.108 | 8 | −186.92475 |  | 0.0706 |
| VASP | r2scan+rvv10 | 600 | K4P4O12 | 14.535 | 6 | −187.02253 | 0.037 | 0.0201 |
| VASP | r2scan+rvv10 | 600 | K4P4O12 | 14.535 | 28 | −187.02270 | −0.005 | 0.0200 |
| VASP | r2scan+rvv10 (spin) | 500 | Rb4P4O12 | 16.598 | 8 | −217.75120 |  | 0.0317 |
| VASP | r2scan+rvv10 | 600 | Rb4P4O12 | 16.068 | 6 | −217.81595 | 0.047 | 0.0150 |
| VASP | r2scan+rvv10 | 600 | Rb4P4O12 | 16.068 | 25 | −217.81622 | 0.028 | 0.0167 |
| VASP | r2scan+rvv10 (spin) | 500 | Tl8P8O24 | 16.238 | 4 | −710.46755 |  | 0.1203 |
| VASP | r2scan+rvv10 | 600 | Tl8P8O24 | 15.539 | 3 | −710.66073 | 0.056 | 0.0112 |
| VASP | r2scan+rvv10 | 600 | Tl8P8O24 | 15.539 | 9 | −710.66923 | −0.011 | 0.0132 |
| VASP | r2scan+rvv10 (spin) | 500 | Tl4P8 | 26.405 | 8 | −281.87478 |  | 0.1559 |
| VASP | r2scan+rvv10 | 600 | Tl4P8 | 25.124 | 8 | −282.00703 | −0.015 | 0.0088 |
| VASP | r2scan+rvv10 | 600 | Tl4P8 | 25.035 | 10 | −282.06775 | 0.007 | 0.0040 |
| VASP | r2scan+rvv10 | 600 | Tl4P8 | 25.035 | 26 | −282.04509 | 0.029 | 0.0323 |
| VASP | r2scan+rvv10 (spin) | 500 | Tl6P2O8 | 20.440 | 9 | −406.52868 |  | 0.1085 |
| VASP | r2scan+rvv10 | 600 | Tl6P2O8 | 18.693 | 4 | −406.66417 | 0.028 | 0.0022 |
| VASP | r2scan+rvv10 | 600 | Tl6P2O8 | 18.693 | 16 | −406.68014 | −0.016 | 0.0066 |
| VASP | r2scan+rvv10 (spin) | 500 | Tl2P6O18 | 13.772 | 8 | −315.27883 |  | 0.1536 |
| VASP | r2scan+rvv10 | 600 | Tl2P6O18 | 13.215 | 6 | −315.44282 | −0.010 | 0.0155 |
| VASP | r2scan+rvv10 | 600 | Tl2P6O18 | 13.215 | 21 | −315.44412 | −0.036 | 0.0153 |
